# Excerpts of the magnetic runs: NaFeCuO2 (part 3 of 5)

These runs are our DFT code's, and start from VASP's structure. Unless another functional is named they are based on r²SCAN, with a Hubbard U where the polymorph has one.

The nominal charges in NaFeCuO2 are Na +1, Fe +2, Cu +1 and O -2.

Peaks in that Monte Carlo, polymorph S2
spins  peak of m's variance (K)  maximum of smoothed C (K)  its height (k_B a spin)
480    32.94                     44.7                       1.68
672    44.77                     48                         1.80
3840   43.66                     48                         1.76
peak of m's variance for 8 sets of couplings drawn from the fit's errors, each cooled through half as many temperatures, 480 spins (K): 49.2, 27.33, 23.71, 23.9, 21.86, 34.74, 49.9, 22.12
their standard deviation (K): 11.83
m at the lowest temperature (2 K), from the smallest cell to the largest: 0.984, 0.984, 0.983
the largest cell's strongest wavevector at the 39 temperatures below the peak: 0 0 0 at 38; 0 0.25 0 at 1
its highest m there: 0.983

On the structure relaxed in HSE06+D4, polymorph S2 (60 atoms, Cm, 11.911 Å³ an atom). The gaps are between the points of a coarse k-mesh, and so are upper limits
method and order        E (eV)         gap (eV)  net moment (μB)  moments (μB)
HSE06+D4, lowest order  -164714.53943  0.0       59.5             O |m| 0.28 to 0.33 Fe |m| 4.01 to 4.04

The lowest order's own cell after that relaxation, and its moments over 0.3 μB, polymorph S2
a =  -0.0002  -3.0088  -0.0001  (Å; length 3.009)
b = -15.7062   1.5032  -0.0040  (Å; length 15.778)
c =   3.8182  -0.0002 -15.1220  (Å; length 15.597)
element  fractional position   moment (μB)
O        0.4862 0.9735 0.6810  +0.33
O        0.0939 0.1890 0.0147  +0.32
O        0.9899 0.9807 0.8494  +0.32
O        0.0915 0.1844 0.6780  +0.31
O        0.4203 0.8413 0.8753  +0.30
O        0.9850 0.9710 0.5163  +0.32
O        0.5915 0.1845 0.8449  +0.31
O        0.9904 0.9818 0.1867  +0.32
O        0.5917 0.1848 0.5131  +0.31
O        0.1621 0.3262 0.4919  +0.31
O        0.4199 0.8405 0.2030  +0.32
O        0.4870 0.9751 0.3522  +0.32
O        0.5934 0.1881 0.1802  +0.32
O        0.4921 0.9853 0.0188  +0.32
O        0.0919 0.1853 0.3461  +0.32
O        0.6629 0.3277 0.3266  +0.32
O        0.9221 0.8449 0.0387  +0.33
Fe       0.9507 0.9023 0.6100  +4.04
Fe       0.1277 0.2568 0.9194  +4.02
Fe       0.4541 0.9091 0.7799  +4.04
Fe       0.1270 0.2557 0.5856  +4.04
Fe       0.9568 0.9145 0.9480  +4.01
Fe       0.6274 0.2563 0.7521  +4.02
Fe       0.4555 0.9119 0.1123  +4.03
Fe       0.6280 0.2576 0.4179  +4.03
Fe       0.9526 0.9061 0.2757  +4.02
Fe       0.6307 0.2628 0.0878  +4.02
Fe       0.4505 0.9020 0.4417  +4.02
Fe       0.1277 0.2570 0.2524  +4.04

Starting structure, polymorph S33, as r²SCAN+rVV10 relaxed it
atoms  volume (Å³ an atom)
60     11.445

Our DFT code, linear response in r²SCAN+U, polymorph S33, in a first state, with U in = Fe 4.0 eV, cell repeated 1×1×1
Crystal: 60 atoms, lattice volume = 686.707 Å³
Fe (atom 36 and its equivalents): n₀ = 5.7314, χ₀ = -0.1774 eV⁻¹, χ = -0.1062 eV⁻¹, U = 3.784 eV
Fe (atom 37 and its equivalents): n₀ = 5.7541, χ₀ = -0.2039 eV⁻¹, χ = -0.1092 eV⁻¹, U = 4.248 eV
Fe (atom 38 and its equivalents): n₀ = 5.7400, χ₀ = -0.1772 eV⁻¹, χ = -0.1060 eV⁻¹, U = 3.790 eV
Fe (atom 39 and its equivalents): n₀ = 5.7467, χ₀ = -0.2029 eV⁻¹, χ = -0.1106 eV⁻¹, U = 4.113 eV
Fe (atom 40 and its equivalents): n₀ = 5.7437, χ₀ = -0.1755 eV⁻¹, χ = -0.1052 eV⁻¹, U = 3.803 eV
Fe (atom 41 and its equivalents): n₀ = 5.7591, χ₀ = -0.2169 eV⁻¹, χ = -0.1119 eV⁻¹, U = 4.322 eV
Fe (atom 42 and its equivalents): n₀ = 5.7395, χ₀ = -0.1790 eV⁻¹, χ = -0.1058 eV⁻¹, U = 3.868 eV
Fe (atom 43 and its equivalents): n₀ = 5.7482, χ₀ = -0.2016 eV⁻¹, χ = -0.1116 eV⁻¹, U = 3.997 eV
(the other sites' lines are left out, though they count in each element's mean)

Our DFT code, linear response in r²SCAN+U, polymorph S33, in the lowest state of the search below, with U in = Fe 4.33 eV, cell repeated 1×1×1
Crystal: 60 atoms, lattice volume = 686.707 Å³
Fe (atom 36 and its equivalents): n₀ = 5.7210, χ₀ = -0.1780 eV⁻¹, χ = -0.1085 eV⁻¹, U = 3.600 eV
Fe (atom 37 and its equivalents): n₀ = 5.7422, χ₀ = -0.1970 eV⁻¹, χ = -0.1109 eV⁻¹, U = 3.936 eV
Fe (atom 38 and its equivalents): n₀ = 5.7297, χ₀ = -0.1765 eV⁻¹, χ = -0.1084 eV⁻¹, U = 3.558 eV
Fe (atom 39 and its equivalents): n₀ = 5.7356, χ₀ = -0.2027 eV⁻¹, χ = -0.1118 eV⁻¹, U = 4.012 eV
Fe (atom 40 and its equivalents): n₀ = 5.7334, χ₀ = -0.1747 eV⁻¹, χ = -0.1076 eV⁻¹, U = 3.565 eV
Fe (atom 41 and its equivalents): n₀ = 5.7475, χ₀ = -0.2098 eV⁻¹, χ = -0.1139 eV⁻¹, U = 4.016 eV
Fe (atom 42 and its equivalents): n₀ = 5.7290, χ₀ = -0.1782 eV⁻¹, χ = -0.1081 eV⁻¹, U = 3.641 eV
Fe (atom 43 and its equivalents): n₀ = 5.7361, χ₀ = -0.1987 eV⁻¹, χ = -0.1139 eV⁻¹, U = 3.746 eV
(the other sites' lines are left out, though they count in each element's mean)



Occupation-matrix control in r²SCAN+U, polymorph S33, Fe with 6 electrons: 9 of 9 starts converged (the shell has 5 high-spin fillings), and the lowest 9 are listed
start                         above lowest (eV an ion)  gap (eV)  moments (μB)
↑ z2 xz yz x2-y2 xy, ↓ z2     0.0000                    0.00      O |m| 0.02 to 0.31 Fe |m| 3.25 to 4.07
↑ z2 xz yz x2-y2 xy, ↓ x2-y2  0.0000                    0.00      O |m| 0.02 to 0.31 Fe |m| 3.25 to 4.07
↑ z2 xz yz x2-y2 xy, ↓ xz     0.2867                    0.00      O |m| 0.01 to 0.31 Fe |m| 3.06 to 4.05
↑ z2 xz yz x2-y2 xy, ↓ xy     0.3775                    0.00      O |m| 0.00 to 0.30 Fe |m| 2.96 to 4.06
↑ z2 xz yz x2-y2 xy, ↓ yz     0.7619                    0.00      O |m| 0.00 to 0.20 Fe |m| 2.97 to 3.29
↑ z2 xz yz xy, ↓ xz xy        1.1983                    0.00      O |m| 0.00 to 0.12 Fe |m| 1.02 to 3.24
↑ z2 xz yz xy, ↓ yz xy        1.1998                    0.00      O |m| 0.00 to 0.12 Fe |m| 1.02 to 3.24
↑ z2 yz xy, ↓ z2 yz xy        1.3128                    0.00      O |m| 0.01 to 0.13 Fe |m| 0.02 to 1.33
↑ xz yz xy, ↓ xz yz xy        1.3418                    0.00      Fe |m| 0.05 to 1.07

Our DFT code, U-ramping in r²SCAN+U, polymorph S33 (some columns)
ramp step   1: up U = 0.0000 eV  F+E_penalty+E_count = -164924.47041668 eV  (n_scf = 66, accepted)
ramp step   2: up U = 0.2500 eV  F+E_penalty+E_count = -164923.31446971 eV  (n_scf = 30, accepted)
ramp step   3: up U = 0.5000 eV  F+E_penalty+E_count = -164922.17808020 eV  (n_scf = 38, accepted)
ramp step   4: up U = 1.0000 eV  F+E_penalty+E_count = -164919.96035878 eV  (n_scf = 41, accepted)
ramp step   5: up U = 1.5000 eV  F+E_penalty+E_count = -164917.81095043 eV  (n_scf = 47, accepted)
ramp step   6: up U = 2.2500 eV  F+E_penalty+E_count = -164914.70972939 eV  (n_scf = 86, accepted)
ramp step   7: up U = 3.0000 eV  F+E_penalty+E_count = -164911.73870042 eV  (n_scf = 32, accepted)
ramp step   8: up U = 3.7500 eV  F+E_penalty+E_count = -164908.89179169 eV  (n_scf = 33, accepted)
ramp step   9: up U = 4.3300 eV  F+E_penalty+E_count = -164906.77068626 eV  (n_scf = 57, rejected: om_jump)
ramp step  10: up U = 4.0400 eV  F+E_penalty+E_count = -164907.82171855 eV  (n_scf = 29, accepted)
ramp step  11: up U = 4.3300 eV  F+E_penalty+E_count = -164906.77068627 eV  (n_scf = 62, rejected: om_jump)
ramp step  12: up U = 4.1850 eV  F+E_penalty+E_count = -164907.29353901 eV  (n_scf = 57, accepted)
ramp step  13: up U = 4.3300 eV  F+E_penalty+E_count = -164906.77068625 eV  (n_scf = 90, accepted)

The routes to the ground state at that U, polymorph S33. Each is named for its start, which the run is free to leave. The fillings tried have the nominal charge's count of electrons, or one within an electron of it. Where none of them beat the state that the search began with, an element's lowest filling is that state's
route                          E (eV)         gap (eV)  moments (μB)
lowest of all                  -164907.83711  0.0       O |m| 0.01 to 0.31 Fe |m| 3.20 to 4.07
each element's lowest filling  -164907.72888  0.0       O |m| 0.02 to 0.31 Fe |m| 3.25 to 4.07
Our code's search              -164907.83711  0.0       O |m| 0.01 to 0.31 Fe |m| 3.20 to 4.07
U-ramping                      -164906.76596  0.0       O |m| 0.02 to 0.31 Fe |m| 1.72 to 4.07

Unlike fillings after relaxation of the cell and atoms in r²SCAN+U+D4, polymorph S33. The spin orders are calculated on filling 1
state      atoms  volume (Å³ an atom)  space group  E (eV)         gap (eV)  moments (μB)
filling 1  60     11.702               P1           -164912.99661  0.0       O |m| 0.06 to 0.30 Fe |m| 3.28 to 4.07 Cu |m| 0.01 to 0.12
filling 2  60     10.937               Cm           -164900.36314  0.0       O |m| 0.00 to 0.14 Fe |m| 0.95 to 3.27 Cu |m| 0.00 to 0.18
filling 3  60     11.743               P1           -164911.80371  0.0       O |m| 0.03 to 0.31 Fe |m| 2.78 to 4.04 Cu |m| 0.00 to 0.20

The same in HSE06+D4, polymorph S33
state      E (eV)         gap (eV)  moments (μB)
filling 1  -164713.99461  0.0       O |m| 0.03 to 0.33 Fe |m| 3.34 to 4.06
filling 3  -164701.04546  0.0       O |m| 0.01 to 0.30 Fe |m| 0.01 to 4.02 Cu |m| 0.00 to 0.21
filling 2  -164703.49842  0.0       O |m| 0.00 to 0.15 Fe |m| 0.92 to 3.35

The primitive cell to which the supercells and wavevectors below refer, and its spins, polymorph S33
a =   0.0010  -3.0212   0.0043  (Å; length 3.021)
b = -15.1654   1.5158   0.0386  (Å; length 15.241)
c =   3.9559   0.0206 -15.3348  (Å; length 15.837)
element  fractional position   moment (μB)
Fe       0.9438 0.8889 0.6028  +4.07
Fe       0.1288 0.2493 0.9086  +3.96
Fe       0.4494 0.8977 0.7714  +4.06
Fe       0.1297 0.2675 0.5828  +4.05
Fe       0.9572 0.9107 0.9424  +4.03
Fe       0.6263 0.2521 0.7440  +4.02
Fe       0.4604 0.9166 0.1092  +4.05
Fe       0.6327 0.2761 0.4194  +4.03
Fe       0.9545 0.9084 0.2722  +4.04
Fe       0.6403 0.2644 0.0753  +3.29
Fe       0.4476 0.8968 0.4363  +4.05
Fe       0.1404 0.2783 0.2529  +3.39

Collinear spin orders in r²SCAN+U, polymorph S33: the lowest 14 of 37, each against parallel spins in its own supercell (rows of the matrix on the primitive cell)
supercell    spins                     above parallel (meV a primitive cell)  gap (eV)
100/010/001  udduduuuuduu              -45.506                                0.00
100/010/001  uduudddudduu              -42.250                                0.00
100/010/001  uudddudduuud              -39.623                                0.00
100/010/001  uduuudduuduu              -34.853                                0.00
100/010/001  udududududud              -16.086                                0.00
100/010/001  uuududdddduu              -14.422                                0.00
100/010/001  uuuuuuuududu              2.425                                  0.00
100/020/001  ddddududdddddddddddddddd  4.910                                  0.00
100/020/001  ddudududdddddddddddddddd  10.902                                 0.00
100/010/001  uduuuduuuuuu              20.509                                 0.00
100/010/001  udduuududuud              21.942                                 0.00
100/010/001  udduuduududd              23.884                                 0.00
100/010/001  uududduududd              32.790                                 0.00
100/010/001  uuuuddduuddu              35.346                                 0.00

The order that is called the lowest from here on, polymorph S33
udduduuuuduu in 100/010/001





No Monte Carlo for polymorph S33, as the fit doesn't determine the couplings: it misses an order that is left out by over two fifths of the rms energy
range of the orders' energies, a spin, over k_B (K): 179

The lowest order after its own relaxation in r²SCAN+U+D4, polymorph S33
state         atoms  volume (Å³ an atom)  space group  E (eV)         gap (eV)  moments (μB)
lowest order  60     11.698               P1           -164913.02956  0.0       O |m| 0.06 to 0.30 Fe |m| 3.26 to 4.07 Cu |m| 0.00 to 0.12



Our DFT code, the lowest of the runs with spin–orbit coupling, polymorph S33. Fully relativistic potentials give this energy a zero of its own.
Magnetization: |M| = 20.4874 μB,  M = (+20.4874, -0.0015, -0.0005) μB
E sigma→0 (E₀):  -164871.597662 eV
--- Hubbard shell moments (per corrected site; Tr N in electrons; μ in μ_B) ---
  shell 0 (Fe): Tr N=5.7091  μ_S=(+4.2494, +0.0000, +0.0000)  μ_L=(+0.0130, -0.0000, -0.0001)  μ=(+4.2625, -0.0000, -0.0000)
  shell 1 (Fe): Tr N=5.7353  μ_S=(-4.2140, +0.0000, +0.0001)  μ_L=(-0.0143, +0.0000, -0.0011)  μ=(-4.2283, +0.0000, -0.0010)
  shell 2 (Fe): Tr N=5.7203  μ_S=(-4.2390, +0.0000, +0.0000)  μ_L=(-0.0133, +0.0000, -0.0001)  μ=(-4.2522, +0.0000, -0.0001)
  shell 3 (Fe): Tr N=5.7228  μ_S=(+4.2367, -0.0000, +0.0001)  μ_L=(+0.0135, +0.0000, +0.0006)  μ=(+4.2503, +0.0000, +0.0007)
  shell 4 (Fe): Tr N=5.7240  μ_S=(-4.2347, +0.0000, +0.0000)  μ_L=(-0.0130, +0.0000, -0.0002)  μ=(-4.2478, +0.0000, -0.0002)
  (the other shells' lines are left out)

On the structure relaxed in HSE06+D4, polymorph S33 (60 atoms, P1, 11.559 Å³ an atom). The gaps are between the points of a coarse k-mesh, and so are upper limits
method and order          E (eV)         gap (eV)  net moment (μB)  moments (μB)
HSE06+D4, lowest order    -164700.06903  0.0       0.5              O |m| 0.00 to 0.14 Fe |m| 0.06 to 3.26
HSE06+D4, parallel spins  -164714.14997  0.0       57.5             O |m| 0.03 to 0.33 Fe |m| 3.28 to 4.06
runs in which some moments turned over or changed size, to under a third, and which so ended in another state than they started in: the first row
runs in which an ion fell to a lower spin than it had in that relaxation, so that their energies don't compare spin orders: the first row

The lowest order's own cell after that relaxation, and its moments over 0.3 μB, polymorph S33
a =   0.0036  -3.0120   0.0014  (Å; length 3.012)
b = -15.1358   1.5240   0.0286  (Å; length 15.212)
c =   3.9366   0.0025 -15.2218  (Å; length 15.723)
element  fractional position   moment (μB)
O        0.9865 0.9735 0.8423  -0.31
O        0.0940 0.1845 0.6689  +0.31
O        0.9829 0.9671 0.5111  +0.32
O        0.9948 0.9896 0.1853  +0.31
O        0.5997 0.1969 0.5101  +0.32
O        0.4191 0.8415 0.1996  +0.30
O        0.4884 0.9777 0.3499  +0.32
Fe       0.9436 0.8901 0.6034  +4.05
Fe       0.1326 0.2514 0.9110  -3.96
Fe       0.4482 0.8988 0.7718  -4.04
Fe       0.1358 0.2675 0.5830  +4.04
Fe       0.9547 0.9112 0.9425  -4.00
Fe       0.6303 0.2537 0.7449  +4.01
Fe       0.4576 0.9160 0.1103  +4.03
Fe       0.6403 0.2751 0.4200  +4.01
Fe       0.9527 0.9075 0.2734  +4.03
Fe       0.6508 0.2659 0.0770  -3.21
Fe       0.4472 0.8975 0.4371  +4.04
Fe       0.1402 0.2740 0.2519  +3.53

Our DFT code, HSE06+D4, polymorph S33: the lowest order once more, with slower mixing, since none of the final hybrid runs ended in it. It is on the structure that r²SCAN+U+D4 relaxed, at 500 eV and on a 4×1×1 k-mesh
Crystal: 60 atoms, lattice volume = 701.875 Å³
Magnetization: 20.5000 μB (346.2500 up, 325.7500 down)
Absolute magnetization: 57.1655 μB (∫|ρ↑−ρ↓|, with the PAW one-centre terms)
E sigma→0 (E₀):  -164714.058639 eV
gap on that mesh (eV): 0.000
element  moment in r²SCAN+U (μB)  in HSE06 (μB)
O        -0.28                    -0.31
O        +0.28                    +0.31
O        +0.29                    +0.32
O        +0.28                    +0.31
O        +0.29                    +0.32
O        +0.27                    +0.30
O        +0.29                    +0.32
Fe       +4.07                    +4.06
Fe       -3.96                    -3.95
Fe       -4.05                    -4.05
Fe       +4.04                    +4.04
Fe       -4.03                    -4.02
Fe       +4.02                    +4.02
Fe       +4.05                    +4.04
Fe       +4.03                    +4.01
Fe       +4.04                    +4.04
Fe       -3.26                    -3.23
Fe       +4.05                    +4.04
Fe       +3.39                    +3.47
this energy is below that of the earlier row "HSE06+D4, lowest order", so that run had converged to an excited state, and isn't the hybrid's ground state

Starting structure, polymorph S47 (state S3), as r²SCAN+rVV10 relaxed it
atoms  volume (Å³ an atom)
60     11.721

Our DFT code, linear response in r²SCAN+U, polymorph S47, in a first state, with U in = Fe 4.0 eV, cell repeated 1×1×1
Crystal: 60 atoms, lattice volume = 703.250 Å³
Fe (atom 36 and its equivalents): n₀ = 5.7341, χ₀ = -0.1917 eV⁻¹, χ = -0.1089 eV⁻¹, U = 3.965 eV
Fe (atom 37 and its equivalents): n₀ = 5.8093, χ₀ = -0.5987 eV⁻¹, χ = -0.1391 eV⁻¹, U = 5.520 eV
Fe (atom 38 and its equivalents): n₀ = 5.7370, χ₀ = -0.1796 eV⁻¹, χ = -0.1061 eV⁻¹, U = 3.859 eV
Fe (atom 39 and its equivalents): n₀ = 5.8604, χ₀ = -0.1864 eV⁻¹, χ = -0.1049 eV⁻¹, U = 4.159 eV
Fe (atom 40 and its equivalents): n₀ = 5.7359, χ₀ = -0.1869 eV⁻¹, χ = -0.1070 eV⁻¹, U = 3.993 eV
Fe (atom 41 and its equivalents): n₀ = 5.7409, χ₀ = -0.2226 eV⁻¹, χ = -0.1143 eV⁻¹, U = 4.253 eV
Fe (atom 42 and its equivalents): n₀ = 5.7486, χ₀ = -0.2072 eV⁻¹, χ = -0.1100 eV⁻¹, U = 4.261 eV
Fe (atom 43 and its equivalents): n₀ = 5.7397, χ₀ = -0.2094 eV⁻¹, χ = -0.1113 eV⁻¹, U = 4.207 eV
(the other sites' lines are left out, though they count in each element's mean)

Our DFT code, linear response in r²SCAN+U, polymorph S47, in the lowest state of the search below, with U in = Fe 4.3 eV, cell repeated 1×1×1
Crystal: 60 atoms, lattice volume = 703.250 Å³
Fe (atom 36 and its equivalents): n₀ = 5.7248, χ₀ = -0.2545 eV⁻¹, χ = -0.1117 eV⁻¹, U = 5.018 eV
Fe (atom 37 and its equivalents): n₀ = 5.7658, χ₀ = -0.4996 eV⁻¹, χ = -0.1360 eV⁻¹, U = 5.355 eV
Fe (atom 38 and its equivalents): n₀ = 5.7279, χ₀ = -0.1771 eV⁻¹, χ = -0.1084 eV⁻¹, U = 3.583 eV
Fe (atom 39 and its equivalents): n₀ = 5.8549, χ₀ = -0.2141 eV⁻¹, χ = -0.1095 eV⁻¹, U = 4.459 eV
Fe (atom 40 and its equivalents): n₀ = 5.7273, χ₀ = -0.1849 eV⁻¹, χ = -0.1069 eV⁻¹, U = 3.941 eV
Fe (atom 41 and its equivalents): n₀ = 5.7324, χ₀ = -0.3327 eV⁻¹, χ = -0.1185 eV⁻¹, U = 5.436 eV
Fe (atom 42 and its equivalents): n₀ = 5.7390, χ₀ = -0.2033 eV⁻¹, χ = -0.1113 eV⁻¹, U = 4.064 eV
Fe (atom 43 and its equivalents): n₀ = 5.7306, χ₀ = -0.2057 eV⁻¹, χ = -0.1124 eV⁻¹, U = 4.035 eV
(the other sites' lines are left out, though they count in each element's mean)



Occupation-matrix control in r²SCAN+U, polymorph S47, Fe with 6 electrons: 9 of 9 starts converged (the shell has 5 high-spin fillings), and the lowest 9 are listed. Heights are counted from the state that the search began with, which lies below them all
start                         above lowest (eV an ion)  gap (eV)  moments (μB)
↑ z2 xz yz x2-y2 xy, ↓ x2-y2  0.0044                    0.00      O |m| 0.24 to 0.31 Fe |m| 3.93 to 4.06
↑ z2 xz yz x2-y2 xy, ↓ z2     0.0065                    0.00      O |m| 0.24 to 0.31 Fe |m| 3.98 to 4.06
↑ z2 xz yz x2-y2 xy, ↓ xy     0.2686                    0.00      O |m| 0.01 to 0.31 Fe |m| 3.02 to 4.07
↑ z2 xz yz x2-y2 xy, ↓ xz     0.4754                    0.00      O |m| 0.04 to 0.29 Fe |m| 3.02 to 4.06
↑ z2 xz yz x2-y2 xy, ↓ yz     0.6233                    0.00      O |m| 0.01 to 0.28 Fe |m| 3.00 to 4.05
↑ xz yz xy, ↓ xz yz xy        1.3448                    0.00      O |m| 0.07 to 0.14 Fe |m| 1.03 to 1.48
↑ z2 xz yz xy, ↓ xz xy        1.3460                    0.00      O |m| 0.08 to 0.11 Fe |m| 1.03 to 1.51
↑ z2 xz yz xy, ↓ xz yz        1.3464                    0.00      O |m| 0.07 to 0.14 Fe |m| 1.03 to 1.48
↑ z2 xz yz, ↓ z2 xz yz        1.3512                    0.00      O |m| 0.00 to 0.12 Fe |m| 1.03 to 1.50

Our DFT code, U-ramping in r²SCAN+U, polymorph S47 (some columns)
ramp step   1: up U = 0.0000 eV  F+E_penalty+E_count = -164925.34274812 eV  (n_scf = 58, accepted)
ramp step   2: up U = 0.2500 eV  F+E_penalty+E_count = -164924.24067657 eV  (n_scf = 25, accepted)
ramp step   3: up U = 0.5000 eV  F+E_penalty+E_count = -164923.14956860 eV  (n_scf = 24, accepted)
ramp step   4: up U = 1.0000 eV  F+E_penalty+E_count = -164920.99988478 eV  (n_scf = 23, accepted)
ramp step   5: up U = 1.5000 eV  F+E_penalty+E_count = -164918.89264777 eV  (n_scf = 23, accepted)
ramp step   6: up U = 2.2500 eV  F+E_penalty+E_count = -164915.81011147 eV  (n_scf = 26, accepted)
ramp step   7: up U = 3.0000 eV  F+E_penalty+E_count = -164912.82122468 eV  (n_scf = 30, accepted)
ramp step   8: up U = 3.7500 eV  F+E_penalty+E_count = -164909.93053600 eV  (n_scf = 28, rejected: om_jump)
ramp step   9: up U = 3.3750 eV  F+E_penalty+E_count = -164911.36311752 eV  (n_scf = 26, accepted)
ramp step  10: up U = 3.7500 eV  F+E_penalty+E_count = -164909.93053600 eV  (n_scf = 25, accepted)
ramp step  11: up U = 4.3000 eV  F+E_penalty+E_count = -164907.87550386 eV  (n_scf = 29, accepted)

The routes to the ground state at that U, polymorph S47. Each is named for its start, which the run is free to leave. The fillings tried have the nominal charge's count of electrons, or one within an electron of it. Where none of them beat the state that the search began with, an element's lowest filling is that state's
route                          E (eV)         gap (eV)  moments (μB)
lowest of all                  -164907.88296  0.0       O |m| 0.23 to 0.31 Fe |m| 3.90 to 4.06
each element's lowest filling  -164907.80479  0.0       O |m| 0.24 to 0.31 Fe |m| 3.98 to 4.06
Our code's search              -164907.87094  0.0       O |m| 0.22 to 0.31 Fe |m| 3.82 to 4.06
U-ramping                      -164907.87094  0.0       O |m| 0.22 to 0.31 Fe |m| 3.82 to 4.06

Unlike fillings after relaxation of the cell and atoms in r²SCAN+U+D4, polymorph S47. The spin orders are calculated on filling 1
state      atoms  volume (Å³ an atom)  space group  E (eV)         gap (eV)  moments (μB)
filling 1  60     11.906               Cm           -164912.83101  0.0       O |m| 0.24 to 0.30 Fe |m| 3.95 to 4.06
filling 2  60     11.908               Cm           -164912.79939  0.0       O |m| 0.21 to 0.30 Fe |m| 3.85 to 4.07

The same in HSE06+D4, polymorph S47
state      E (eV)         gap (eV)  moments (μB)
filling 1  -164698.15373  0.0       Fe |m| 0.99 to 1.06
filling 2  -164699.65347  0.0       O |m| 0.02 to 0.18 Fe |m| 0.99 to 4.04

The primitive cell to which the supercells and wavevectors below refer, and its spins, polymorph S47
a =   0.0002  -3.0089  -0.0000  (Å; length 3.009)
b = -15.5512   1.5055   0.0798  (Å; length 15.624)
c =   4.2296  -0.0004 -15.2884  (Å; length 15.863)
element  fractional position   moment (μB)
Fe       0.9232 0.8482 0.5977  +4.06
Fe       0.1056 0.2124 0.5826  +3.96
Fe       0.4273 0.8562 0.7670  +4.03
Fe       0.1091 0.2190 0.2520  +3.95
Fe       0.9313 0.8640 0.9353  +4.05
Fe       0.6089 0.2185 0.4187  +4.06
Fe       0.4315 0.8644 0.1004  +4.04
Fe       0.6086 0.2182 0.0822  +4.05
Fe       0.9314 0.8640 0.2665  +4.03
Fe       0.6023 0.2059 0.7463  +4.03
Fe       0.4261 0.8536 0.4312  +4.05
Fe       0.1044 0.2103 0.9134  +4.03

Collinear spin orders in r²SCAN+U, polymorph S47: the lowest 14 of 34, each against parallel spins in its own supercell (rows of the matrix on the primitive cell)
supercell    spins                     above parallel (meV a primitive cell)  gap (eV)
100/010/001  udududududud              -7.243                                 0.00
100/020/001  ddddddududdddddddddddddd  3.645                                  0.00
100/011/002  dudududududdududddududuu  8.583                                  0.00
100/010/001  uduuuduuuuuu              21.170                                 0.00
100/010/001  uudududududu              25.899                                 0.00
100/010/001  uduudududdud              29.559                                 0.00
100/010/001  ududddddduuu              29.959                                 0.00
100/010/001  uududuuduuud              30.512                                 0.00
100/010/001  uddudduuuduu              32.491                                 0.00
100/010/001  udddddduuuuu              33.925                                 0.00
100/010/001  uuuddddddudd              37.823                                 0.00
100/010/001  uduuuduududu              40.981                                 0.00
100/010/001  uuddududuuuu              44.433                                 0.00
100/010/001  uudddddddudu              50.692                                 0.00

The order that is called the lowest from here on, polymorph S47
udududududud in 100/010/001

Heisenberg fit, E = −Σ J s·s′ over pairs of unit spins within 10.0 Å, polymorph S47: 34 orders, rms energy 123.634 meV, rms miss of an order that is left out 20.868 meV
pair   distance (Å)  pairs a cell  J (meV)         error (meV)
Fe–Fe  3.01–3.08     36            6.461           0.350
Fe–Fe  5.22–5.34     36            -1.759          0.388
Fe–Fe  5.49–5.65     16            -0.060          0.432
Fe–Fe  5.73–5.73     2             not determined
Fe–Fe  6.02–6.13     36            -0.312          0.264
Fe–Fe  6.26–6.44     14            -0.010          0.329
Fe–Fe  6.47–6.48     4             not determined
Fe–Fe  6.94–7.11     32            not determined
Fe–Fe  7.17–7.24     4             not determined
Fe–Fe  7.96–8.15     78            not determined
Fe–Fe  8.17–8.35     26            not determined
Fe–Fe  8.39–8.39     4             not determined
Fe–Fe  8.71–8.90     16            not determined
Fe–Fe  8.94–9.11     26            not determined
Fe–Fe  9.15–9.31     38            not determined
Fe–Fe  9.37–9.50     12            not determined
Fe–Fe  9.64–9.79     3             not determined
Fe–Fe  9.85–9.96     11            not determined




Classical Monte Carlo on the fitted couplings, without anisotropy, polymorph S47. Those that aren't determined keep the damped fit's own values. The order parameter m is the root of the spins' share in their strongest wavevector, and the other columns are the largest cell's. χ is from the net moment's mean square with nothing subtracted, so in a cell with a net moment it grows with the cell
T (K)  m, 480 spins  m, 672 spins  m, 3840 spins  C (k_B a spin)  χ (μB/T a spin)  net moment / saturation  wavevector
5.75   0.791         0.867         0.582          0.86            0.642            0.015                    0 0 0
7.63   0.822         0.810         0.585          0.90            0.658            0.017                    0 0.5 0
10     0.761         0.734         0.544          1.04            0.75             0.022                    0 0.5 0
12.5   0.694         0.656         0.517          1.00            0.642            0.022                    0 0.25 0
16.6   0.643         0.645         0.477          0.93            0.65             0.026                    0 0.5 0
20.6   0.654         0.640         0.467          1.17            0.651            0.029                    0 0.5 0
27.3   0.544         0.492         0.381          1.25            0.857            0.037                    0 0.25 0
36.2   0.424         0.368         0.204          1.08            0.9              0.045                    0 0.5 0.25
48     0.355         0.325         0.162          1.39            0.474            0.037                    0 0 0.25
59.4   0.335         0.301         0.144          0.86            0.316            0.034                    0 0.25 0.25
77     0.315         0.276         0.129          0.61            0.185            0.030                    0 0.25 0.5
97.5   0.301         0.261         0.120          0.57            0.121            0.027                    0 0.25 0.25

Peaks in that Monte Carlo, polymorph S47
spins  peak of m's variance (K)  maximum of smoothed C (K)  its height (k_B a spin)
480    15.24                     27.3                       1.20
672    15.35                     38.9                       1.34
3840   18.88                     44.8                       1.39
peak of m's variance for 8 sets of couplings drawn from the fit's errors, each cooled through half as many temperatures, 480 spins (K): 33.18, 6.9, 10.08, 42.51, 25.89, 16.9, 16.29, 48.3
their standard deviation (K): 15.16
m at the lowest temperature (2 K), from the smallest cell to the largest: 0.784, 0.898, 0.687
the largest cell's strongest wavevector at the 25 temperatures below the peak: 0 0.5 0 at 9; 0 0.25 0 at 8; 0 0 0 at 8
its highest m there: 0.708

The lowest order after its own relaxation in r²SCAN+U+D4, polymorph S47
state         atoms  volume (Å³ an atom)  space group  E (eV)         gap (eV)  moments (μB)
lowest order  60     11.911               Cm           -164912.83989  0.0       O |m| 0.25 to 0.30 Fe |m| 3.94 to 4.06



Our DFT code, the lowest of the runs with spin–orbit coupling, polymorph S47. Fully relativistic potentials give this energy a zero of its own.
Magnetization: |M| = 0.0035 μB,  M = (+0.0007, -0.0000, -0.0034) μB
E sigma→0 (E₀):  -164871.352053 eV
--- Hubbard shell moments (per corrected site; Tr N in electrons; μ in μ_B) ---
  shell 0 (Fe): Tr N=5.7198  μ_S=(+4.2422, -0.0000, +0.0000)  μ_L=(+0.0134, -0.0000, +0.0000)  μ=(+4.2557, -0.0000, +0.0000)
  shell 1 (Fe): Tr N=5.7273  μ_S=(-4.2330, -0.0000, -0.0000)  μ_L=(-0.0146, -0.0000, -0.0004)  μ=(-4.2476, -0.0000, -0.0004)
  shell 2 (Fe): Tr N=5.7226  μ_S=(+4.2397, +0.0000, +0.0000)  μ_L=(+0.0131, +0.0000, +0.0002)  μ=(+4.2527, +0.0000, +0.0002)
  shell 3 (Fe): Tr N=5.8252  μ_S=(-4.1423, -0.0000, +0.0001)  μ_L=(-0.0215, +0.0000, +0.0080)  μ=(-4.1638, +0.0000, +0.0081)
  shell 4 (Fe): Tr N=5.7247  μ_S=(+4.2358, -0.0000, +0.0000)  μ_L=(+0.0138, -0.0000, +0.0008)  μ=(+4.2496, -0.0000, +0.0009)
  (the other shells' lines are left out)

On the structure relaxed in HSE06+D4, polymorph S47 (60 atoms, Cm, 11.777 Å³ an atom). The gaps are between the points of a coarse k-mesh, and so are upper limits
method and order          E (eV)         gap (eV)  net moment (μB)  moments (μB)
HSE06+D4, lowest order    -164700.95951  0.0       0.5              O |m| 0.04 to 0.19 Fe |m| 0.99 to 4.02
HSE06+D4, parallel spins  -164714.67699  0.0       59.5             O |m| 0.26 to 0.33 Fe |m| 3.93 to 4.05
runs in which some moments turned over or changed size, to under a third, and which so ended in another state than they started in: the first row
runs in which an ion fell to a lower spin than it had in that relaxation, so that their energies don't compare spin orders: the first row

The lowest order's own cell after that relaxation, and its moments over 0.3 μB, polymorph S47
a =  -0.0002  -3.0141  -0.0000  (Å; length 3.014)
b = -15.4920   1.5062  -0.0003  (Å; length 15.565)
c =   4.1356   0.0001 -15.1322  (Å; length 15.687)
element  fractional position   moment (μB)
O        0.4603 0.9217 0.6708  +0.32
O        0.0672 0.1357 0.6691  -0.31
O        0.8889 0.7788 0.6946  +0.31
O        0.9650 0.9312 0.8394  +0.32
O        0.0734 0.1481 0.3435  -0.32
O        0.3962 0.7933 0.8639  +0.33
O        0.9607 0.9226 0.5078  +0.32
O        0.5713 0.1439 0.5061  -0.31
O        0.9684 0.9380 0.1785  +0.32
O        0.5740 0.1493 0.1758  -0.30
O        0.3980 0.7971 0.1955  +0.31
O        0.4658 0.9328 0.3456  +0.31
O        0.5670 0.1351 0.8379  -0.32
O        0.1362 0.2739 0.8175  -0.30
O        0.4680 0.9373 0.0105  +0.32
O        0.0713 0.1439 0.0098  -0.32
O        0.8975 0.7961 0.0294  +0.31
Fe       0.9235 0.8481 0.5991  +4.05
Fe       0.1058 0.2129 0.5821  -4.03
Fe       0.4275 0.8561 0.7685  +4.01
Fe       0.1088 0.2190 0.2513  -3.93
Fe       0.9315 0.8640 0.9368  +4.03
Fe       0.6091 0.2195 0.4174  -4.05
Fe       0.4315 0.8640 0.1018  +4.02
Fe       0.6082 0.2178 0.0817  -4.03
Fe       0.9316 0.8643 0.2678  +4.02
Fe       0.6023 0.2060 0.7465  -4.01
Fe       0.4264 0.8539 0.4327  +4.04
Fe       0.1043 0.2100 0.9129  -4.01

Our DFT code, HSE06+D4, polymorph S47: the lowest order once more, with slower mixing, since none of the final hybrid runs ended in it. It is on the structure that r²SCAN+U+D4 relaxed, at 500 eV and on a 4×1×1 k-mesh
Crystal: 60 atoms, lattice volume = 714.633 Å³
Magnetization: 0.5000 μB (336.2500 up, 335.7500 down)
Absolute magnetization: 60.1664 μB (∫|ρ↑−ρ↓|, with the PAW one-centre terms)
E sigma→0 (E₀):  -164714.548907 eV
gap on that mesh (eV): 0.000
element  moment in r²SCAN+U (μB)  in HSE06 (μB)
O        +0.29                    +0.32
O        -0.28                    -0.31
O        +0.28                    +0.31
O        +0.29                    +0.32
O        -0.29                    -0.32
O        +0.30                    +0.33
O        +0.29                    +0.32
O        -0.29                    -0.32
O        +0.29                    +0.32
O        -0.28                    -0.30
O        +0.27                    +0.31
O        +0.28                    +0.31
O        -0.29                    -0.32
O        +0.28                    +0.31
O        -0.29                    -0.32
O        +0.28                    +0.31
Fe       +4.07                    +4.06
Fe       -4.05                    -4.04
Fe       +4.03                    +4.03
Fe       -3.94                    -3.93
Fe       +4.05                    +4.05
Fe       -4.06                    -4.05
Fe       +4.04                    +4.04
Fe       -4.05                    -4.04
Fe       +4.02                    +4.02
Fe       -4.03                    -4.02
Fe       +4.05                    +4.04
Fe       -4.03                    -4.03
this energy is below that of the earlier row "HSE06+D4, lowest order", so that run had converged to an excited state, and isn't the hybrid's ground state

Starting structure, polymorph S5, as r²SCAN+rVV10 relaxed it
atoms  volume (Å³ an atom)
60     11.785

Our DFT code, linear response in r²SCAN+U, polymorph S5, in a first state, with U in = Fe 4.0 eV, cell repeated 1×1×1
Crystal: 60 atoms, lattice volume = 707.097 Å³
Fe (atom 36 and its equivalents): n₀ = 5.7394, χ₀ = -0.5000 eV⁻¹, χ = -0.1224 eV⁻¹, U = 6.129 eV
Fe (atom 37 and its equivalents): n₀ = 5.7493, χ₀ = -0.2543 eV⁻¹, χ = -0.1158 eV⁻¹, U = 4.701 eV
Fe (atom 38 and its equivalents): n₀ = 5.7410, χ₀ = -0.1821 eV⁻¹, χ = -0.1061 eV⁻¹, U = 3.923 eV
Fe (atom 39 and its equivalents): n₀ = 5.7384, χ₀ = -0.1771 eV⁻¹, χ = -0.1053 eV⁻¹, U = 3.853 eV
Fe (atom 40 and its equivalents): n₀ = 5.7407, χ₀ = -0.1886 eV⁻¹, χ = -0.1071 eV⁻¹, U = 4.031 eV
Fe (atom 41 and its equivalents): n₀ = 5.7400, χ₀ = -0.2018 eV⁻¹, χ = -0.1087 eV⁻¹, U = 4.244 eV
Fe (atom 42 and its equivalents): n₀ = 5.7508, χ₀ = -0.2098 eV⁻¹, χ = -0.1106 eV⁻¹, U = 4.276 eV
Fe (atom 43 and its equivalents): n₀ = 5.7399, χ₀ = -0.1880 eV⁻¹, χ = -0.1071 eV⁻¹, U = 4.020 eV
(the other sites' lines are left out, though they count in each element's mean)

Our DFT code, linear response in r²SCAN+U, polymorph S5, in the lowest state of the search below, with U in = Fe 4.51 eV, cell repeated 1×1×1
Crystal: 60 atoms, lattice volume = 707.097 Å³
Fe (atom 36 and its equivalents): n₀ = 5.7209, χ₀ = -0.1859 eV⁻¹, χ = -0.1057 eV⁻¹, U = 4.083 eV
Fe (atom 37 and its equivalents): n₀ = 5.7312, χ₀ = -0.2195 eV⁻¹, χ = -0.1118 eV⁻¹, U = 4.389 eV
Fe (atom 38 and its equivalents): n₀ = 5.7250, χ₀ = -0.1705 eV⁻¹, χ = -0.1038 eV⁻¹, U = 3.767 eV
Fe (atom 39 and its equivalents): n₀ = 5.7226, χ₀ = -0.1714 eV⁻¹, χ = -0.1037 eV⁻¹, U = 3.811 eV
Fe (atom 40 and its equivalents): n₀ = 5.7247, χ₀ = -0.1784 eV⁻¹, χ = -0.1051 eV⁻¹, U = 3.911 eV
Fe (atom 41 and its equivalents): n₀ = 5.7236, χ₀ = -0.1808 eV⁻¹, χ = -0.1062 eV⁻¹, U = 3.888 eV
Fe (atom 42 and its equivalents): n₀ = 5.7343, χ₀ = -0.1953 eV⁻¹, χ = -0.1081 eV⁻¹, U = 4.129 eV
Fe (atom 43 and its equivalents): n₀ = 5.7238, χ₀ = -0.1777 eV⁻¹, χ = -0.1049 eV⁻¹, U = 3.901 eV
(the other sites' lines are left out, though they count in each element's mean)



Occupation-matrix control in r²SCAN+U, polymorph S5, Fe with 6 electrons: 9 of 9 starts converged (the shell has 5 high-spin fillings), and the lowest 9 are listed
start                         above lowest (eV an ion)  gap (eV)  moments (μB)
↑ z2 xz yz x2-y2 xy, ↓ z2     0.0000                    0.00      O |m| 0.25 to 0.31 Fe |m| 4.03 to 4.06
↑ z2 xz yz x2-y2 xy, ↓ x2-y2  0.0000                    0.00      O |m| 0.25 to 0.31 Fe |m| 4.03 to 4.06
↑ z2 xz yz x2-y2 xy, ↓ xy     0.6025                    0.00      O |m| 0.02 to 0.28 Fe |m| 2.99 to 4.06
↑ z2 xz yz x2-y2 xy, ↓ yz     0.8247                    0.00      O |m| 0.01 to 0.24 Fe |m| 3.00 to 4.04
↑ z2 xz yz x2-y2 xy, ↓ xz     0.9007                    0.00      O |m| 0.05 to 0.23 Fe |m| 2.98 to 3.16
↑ z2 xz yz xy, ↓ xz xy        1.3544                    0.00      O |m| 0.07 to 0.14 Fe |m| 1.02 to 1.41
↑ z2 xz yz xy, ↓ yz xy        1.3555                    0.00      O |m| 0.07 to 0.13 Fe |m| 1.02 to 1.40
↑ xz yz xy, ↓ xz yz xy        1.3566                    0.00      O |m| 0.07 to 0.14 Fe |m| 1.02 to 1.42
↑ z2 yz xy, ↓ z2 yz xy        1.3621                    0.00      O |m| 0.05 to 0.14 Fe |m| 0.46 to 1.09

The routes to the ground state at that U, polymorph S5. Each is named for its start, which the run is free to leave. The fillings tried have the nominal charge's count of electrons, or one within an electron of it. Where none of them beat the state that the search began with, an element's lowest filling is that state's
route                          E (eV)         gap (eV)  moments (μB)
lowest of all                  -164907.01304  0.0       O |m| 0.25 to 0.31 Fe |m| 4.03 to 4.06
each element's lowest filling  -164907.01293  0.0       O |m| 0.25 to 0.31 Fe |m| 4.03 to 4.06
Our code's search              -164907.013    0.0       O |m| 0.25 to 0.31 Fe |m| 4.03 to 4.06
U-ramping                      not converged            none

The state that goes on, after relaxation of the cell and atoms in r²SCAN+U+D4, polymorph S5
state      atoms  volume (Å³ an atom)  space group  E (eV)         gap (eV)  moments (μB)
filling 1  60     11.998               P1           -164912.05096  0.0       O |m| 0.25 to 0.31 Fe |m| 4.04 to 4.06

The primitive cell to which the supercells and wavevectors below refer, and its spins, polymorph S5
a =   3.0030   0.0135  -0.0057  (Å; length 3.003)
b =   1.3805  15.7181   0.1506  (Å; length 15.779)
c =   0.0204   3.8139  15.2945  (Å; length 15.763)
element  fractional position   moment (μB)
Fe       0.0751 0.8387 0.0614  +4.06
Fe       0.9041 0.1965 0.0844  +4.06
Fe       0.5754 0.8404 0.8948  +4.04
Fe       0.9080 0.1899 0.4207  +4.04
Fe       0.0754 0.8427 0.7282  +4.05
Fe       0.4052 0.1953 0.2522  +4.06
Fe       0.5777 0.8397 0.5638  +4.04
Fe       0.4086 0.1879 0.5870  +4.05
Fe       0.0754 0.8432 0.3962  +4.04
Fe       0.4068 0.1907 0.9184  +4.04
Fe       0.5751 0.8407 0.2297  +4.05
Fe       0.9063 0.1920 0.7513  +4.05

Collinear spin orders in r²SCAN+U, polymorph S5: the lowest 14 of 33, each against parallel spins in its own supercell (rows of the matrix on the primitive cell)
supercell    spins                     above parallel (meV a primitive cell)  gap (eV)
100/020/001  ddddddududdddddddddddddd  16.072                                 0.00
100/010/001  udududududud              18.697                                 0.00
100/010/001  uuuududdddud              33.027                                 0.00
100/010/001  uduududdddud              36.480                                 0.00
100/010/001  ududddududud              37.548                                 0.00
100/010/001  uuuuuudddddd              42.925                                 0.00
100/010/001  uudddudduuud              49.937                                 0.00
100/010/001  uduudddudduu              52.050                                 0.00
100/010/001  uuuduuddduud              52.644                                 0.00
100/010/001  ududddduduuu              60.543                                 0.00
100/010/001  uuududdddudu              62.216                                 0.00
100/010/001  uudddddduuuu              65.278                                 0.00
100/010/001  uududduuudud              108.801                                0.00
100/010/001  uduuduuduudu              129.215                                0.00
